# Phonons of Al2O3 in DFT: CaAlSClO

Calculated with VASP (r²SCAN+rVV10) and phonopy.

## The displacements

| Run | Atom | Displacement (Å) | Energy above the undisplaced cell (meV) | Restoring force over displacement (eV/Å²) | Electronic steps |
| --- | --- | --- | --- | --- | --- |
| 1 | O 1 | −0.0100 0.0173 0.0000 | 3.91 | 20.618 | 11 |
| 2 | O 1 | 0.0000 0.0107 −0.0169 | 4.92 | 24.248 | 11 |
| 3 | Al 49 | 0.0000 0.0107 −0.0169 | 4.02 | 20.801 | 11 |
| 4 | O 1 | 0.0100 −0.0173 0.0000 | 4.34 | 19.912 | 11 |
| 5 | Al 49 | 0.0000 −0.0107 0.0169 | 4.47 | 20.969 | 11 |
| 6 | O 1 | 0.0000 −0.0107 0.0169 | 4.92 | 24.248 | 11 |

## The run that the report quotes

```
DAV:   5    -0.760440209850E+03   -0.13079E-02   -0.57832E-03   768   0.276E-01    0.932E-02
DAV:   6    -0.760440245829E+03   -0.35979E-04   -0.34264E-04   832   0.661E-02    0.120E-01
DAV:   7    -0.760440528827E+03   -0.28300E-03   -0.20327E-05   776   0.188E-02    0.261E-02
DAV:   8    -0.760440517509E+03    0.11318E-04   -0.16093E-05   752   0.183E-02    0.202E-02
DAV:   9    -0.760440534799E+03   -0.17290E-04   -0.15495E-06   424   0.923E-03    0.539E-03
DAV:  10    -0.760440539956E+03   -0.51566E-05   -0.13343E-06   408   0.704E-03    0.165E-03
DAV:  11    -0.760440540117E+03   -0.16192E-06   -0.46305E-07   408   0.319E-03
   1 F= -.76044054E+03 E0= -.76044054E+03  d E =-.177121E-13
```

```
  FREE ENERGIE OF THE ION-ELECTRON SYSTEM (eV)
  ---------------------------------------------------
  free  energy   TOTEN  =      -760.44054012 eV

  energy  without entropy=     -760.44054012  energy(sigma->0) =     -760.44054012
 POSITION                                       TOTAL-FORCE (eV/Angst)
 -----------------------------------------------------------------------------------
      3.29472     10.97979     -7.57899        -0.021326     -0.326000      0.367497
     -1.45503     10.96908     -7.56210        -0.026291     -0.003530      0.002396
      0.91984     15.08248     -7.56210        -0.030254      0.004010      0.001866
      0.91984      6.85567     -7.56210        -0.022286      0.003958      0.001892
      0.91984      4.11340     -3.24090        -0.029206     -0.002898     -0.004633
      0.91984     12.34021     -3.24090        -0.023320     -0.002897     -0.004569
     -1.45503      8.22681     -3.24090        -0.026264      0.001428     -0.002229
      3.29472      8.22681     -3.24090        -0.026341      0.012352     -0.017903
      4.02223     12.45125     -5.40150        -0.021783     -0.043886     -0.011465
     -0.72752     12.45125     -5.40150        -0.011942     -0.024313      0.000146
      1.64736     16.56465     -5.40150        -0.016729     -0.019684     -0.000617
      1.64736      8.33785     -5.40150        -0.006591     -0.015438     -0.003568
      1.64736      5.59558     -1.08030        -0.040144     -0.026896     -0.026899
      1.64736     13.82239     -1.08030        -0.008226     -0.025958     -0.001092
     -0.72752      9.70898     -1.08030        -0.014452     -0.023059      0.001820
      4.02223      9.70898     -1.08030        -0.011862     -0.016908     -0.002075
     -4.02223     12.22917     -7.56210         0.042551      0.030838      0.012831
      0.72752     12.22917     -7.56210         0.003360      0.022594      0.008919
     -1.64736      8.11577     -7.56210         0.011590      0.029206      0.002309
     -1.64736     16.34258     -7.56210         0.015665      0.046669      0.008045
     -1.64736     13.60031     -3.24090         0.014069      0.019506     -0.007984
     -1.64736      5.37350     -3.24090         0.014356      0.019993     -0.003451
      0.72752      9.48690     -3.24090         0.015461      0.025302     -0.005458
     -4.02223      9.48690     -3.24090         0.010511      0.023736     -0.006715
      3.10239     13.82238     -7.56210         0.010713      0.001469      0.008173
     -1.64736     13.82238     -7.56210         0.014766     -0.016180      0.002197
      0.72752     17.93579     -7.56210        -0.016556     -0.013978      0.012346
      0.72752      9.70898     -7.56210         0.023416     -0.022555      0.008780
      0.72752      6.96671     -3.24090         0.010924     -0.020070     -0.005594
      0.72752     15.19352     -3.24090         0.015999     -0.021685     -0.006857
     -1.64736     11.08012     -3.24090         0.012076     -0.025309     -0.003511
      3.10239     11.08012     -3.24090         0.012299     -0.025733     -0.008004
     -3.10239     10.85804     -5.40150        -0.018167      0.019416     -0.001134
      1.64736     10.85804     -5.40150         0.012989      0.018590     -0.026181
     -0.72752      6.74463     -5.40150        -0.011960      0.022246      0.001855
     -0.72752     14.97144     -5.40150        -0.014549      0.028334     -0.002059
     -0.72752     12.22917     -1.08030        -0.004605      0.001461     -0.011039
     -0.72752      4.00237     -1.08030        -0.014514      0.021045      0.000269
      1.64736      8.11577     -1.08030        -0.019936      0.029989     -0.003460
     -3.10239      8.11577     -1.08030        -0.009584      0.025642     -0.000394
     -3.29472     13.71135     -5.40150         0.024679      0.000538      0.000631
      1.45503     13.71135     -5.40150         0.026018     -0.002056      0.001701
     -0.91984      9.59794     -5.40150         0.028535      0.000827     -0.000392
     -0.91984     17.82475     -5.40150         0.008582      0.044788     -0.063000
     -0.91984     15.08248     -1.08030         0.044770      0.046424     -0.065502
     -0.91984      6.85567     -1.08030         0.023955      0.000832     -0.000325
      1.45503     10.96908     -1.08030         0.027805      0.000582      0.000695
     -3.29472     10.96908     -1.08030         0.026535     -0.002060      0.001747
     -2.37487     12.34021     -4.56131         0.001603      0.003444     -0.009486
      2.37487     12.34021     -4.56131        -0.002292      0.012745     -0.005009
     -0.00000      8.22681     -4.56131        -0.003319     -0.003724     -0.009190
      0.00000     16.45362     -4.56131         0.010409     -0.017338     -0.000762
      0.00000     13.71135     -0.24011        -0.014083      0.032864     -0.050127
     -0.00000      5.48454     -0.24011         0.010155      0.006101     -0.022737
      2.37487      9.59794     -0.24011         0.003465     -0.009606     -0.013188
     -2.37487      9.59794     -0.24011        -0.003721     -0.006097     -0.021436
     -0.00000     19.19588     -6.24170         0.017265      0.032597     -0.019151
      0.00000     10.96908     -6.24170        -0.010143      0.006066      0.005267
      2.37487     15.08248     -6.24170         0.003686     -0.006121      0.006378
     -2.37487     15.08248     -6.24170        -0.003466     -0.009529      0.014684
     -2.37487     12.34021     -1.92049         0.002169      0.012840      0.022701
      2.37487     12.34021     -1.92049        -0.001611      0.003404      0.018223
      0.00000      8.22681     -1.92049         0.003346     -0.003762      0.018544
     -0.00000     16.45362     -1.92049        -0.010637     -0.017532      0.026985
     -0.00000      5.48454     -6.72191        -0.003874     -0.003196     -0.028009
     -0.00000     13.71135     -6.72191         0.002503     -0.004072     -0.018644
     -2.37487      9.59794     -6.72191         0.005960      0.000227     -0.014455
      2.37487      9.59794     -6.72191         0.027102      0.073984     -0.084366
      2.37487      6.85567     -2.40071         0.009570     -0.006826      0.006580
     -2.37487      6.85567     -2.40071        -0.002341      0.000154     -0.009905
     -0.00000     10.96908     -2.40071        -0.003972      0.004676     -0.007285
     -0.00000      2.74227     -2.40071         0.002041      0.001185     -0.007677
      2.37487     12.34021     -8.40230        -0.035102      0.085069     -0.062676
     -2.37487     12.34021     -8.40230        -0.005797      0.000212      0.013144
     -0.00000     16.45362     -8.40230         0.003845     -0.003407     -0.000273
     -0.00000      8.22681     -8.40230        -0.002503     -0.004205      0.009003
     -0.00000      5.48454     -4.08109         0.004043      0.004725      0.020593
     -0.00000     13.71135     -4.08109        -0.002044      0.001230      0.020154
     -2.37487      9.59794     -4.08109         0.002321      0.000110      0.017922
      2.37487      9.59794     -4.08109        -0.009311     -0.006899      0.034193
 -----------------------------------------------------------------------------------
    total drift:                                0.000097     -0.000032      0.000014
```

## Frequencies at the wave vectors that the supercell holds, in THz

(0.000, 0.500, 0.500): 6.75 7.90 8.57 9.30 10.11 10.61 10.85 11.03 11.18 11.77 11.93 13.20 13.34 13.68 14.49 14.77 15.06 16.53 16.84 17.13 18.64 19.00 19.28 20.15 20.21 21.58 22.89 23.18 23.34 24.67

(0.000, 0.000, 0.500): 6.83 6.83 6.83 6.83 9.92 9.92 12.13 12.13 12.86 12.86 12.86 12.86 15.51 15.51 15.51 15.51 16.34 16.34 16.36 16.36 16.36 16.36 20.32 20.32 21.23 21.23 21.23 21.23 25.39 25.39

(0.500, 0.500, 0.000): 7.07 7.07 7.53 7.53 9.54 9.54 11.38 11.38 12.37 12.37 13.46 13.46 13.95 13.95 15.18 15.18 16.01 16.01 16.56 16.56 17.81 17.81 19.15 19.15 20.13 20.13 22.99 22.99 25.16 25.16
